# Charges and bonding: TlAgAs3AuO9, polymorph S49

Calculated with VASP (r²SCAN+rVV10, r²SCAN and HSE06).

The nominal charges in TlAgAs3AuO9 are Tl +1, Ag +1, As +5, Au +1 and O -2.

Charges and bonding of TlAgAs3AuO9 in polymorph S49
Structure: S49 (C2/m), 60 atoms
Method: Bader basins of the density in r²SCAN with rVV10, by critic2

Bader charges (e) and basin volumes (Å³), as each element's mean (± is the change with lighter settings and to HSE06, and at least 0.01)
Tl: +0.82 ± 0.03, nominal charge +1, volume 29.1
Ag: +0.66 ± 0.01, nominal charge +1, volume 20.3, sites from +0.61 to +0.71
As: +2.84 ± 0.05, nominal charge +5, volume 6.0, sites from +2.83 to +2.85
Au: +0.51 ± 0.02, nominal charge +1, volume 21.9, sites from +0.49 to +0.53
O: -1.17 ± 0.02, nominal charge -2, volume 12.3, sites from -1.20 to -1.10
Nominal charges are assumed with the formula, for every polymorph alike, and need not be this structure's oxidation states

Hirshfeld charges (e), as each element's mean
Tl +0.32, Ag +0.28, As +0.63, Au +0.22, O -0.30

Least density on the line between neighbours (e/Å³), as a mean, with their mean distance and the ELF there
As–O: 1.01 at 1.84 Å, ELF 0.69
Au–O: 0.80 at 2.02 Å, ELF 0.21
Tl–O: 0.32 at 2.44 Å, ELF 0.12
Ag–O: 0.27 at 2.43 Å, ELF 0.08
Tl–Ag: 0.23 at 2.90 Å, ELF 0.16
Au–Au: 0.21 at 3.02 Å, ELF 0.14
Ag–Au: 0.15 at 3.08 Å, ELF 0.10
Tl–Tl: 0.12 at 3.34 Å, ELF 0.13

Range of the smooth density's electrostatic energy at the nuclei, among each element's sites (eV; not core levels: no exchange, correlation or one-centre terms)
Tl 0.02, Ag 0.86, As 0.18, Au 0.32, O 0.93

Wall time and hardware
Rough PBE steps, only to start the orbitals (for the charges), in VASP at 600 eV, 60 atoms of S49 (C2/m), 8 k-points, 358 bands: 792 s on 16 CPU cores (AMD EPYC)
r²SCAN+rVV10, self-consistent (for the charges), in VASP at 600 eV, 60 atoms of S49 (C2/m), 8 k-points, 358 bands: 1223 s on 16 CPU cores (AMD EPYC)
r²SCAN+rVV10, ELF of converged orbitals (for the charges), in VASP at 600 eV, 60 atoms of S49 (C2/m), 8 k-points, 360 bands: 31 s on 16 CPU cores (AMD EPYC)
Rough PBE steps, only to start the orbitals (for the charges' error bars), in VASP at 500 eV, 60 atoms of S49 (C2/m), 3 k-points, 360 bands: 216 s on 16 CPU cores (AMD EPYC)
r²SCAN, self-consistent (for the charges' error bars), in VASP at 500 eV, 60 atoms of S49 (C2/m), 3 k-points, 360 bands: 291 s on 16 CPU cores (AMD EPYC)
HSE06, self-consistent from converged r²SCAN orbitals (for the charges' error bars), in VASP at 500 eV, 60 atoms of S49 (C2/m), 3 k-points, 320 bands: 7968 s on 16 CPU cores (AMD EPYC)
Bader basins in critic2, 60 atoms of S49 (C2/m), grid 128×128×200: 16.0 s with 16 CPU threads (AMD EPYC)
Hirshfeld charges in critic2, 60 atoms of S49 (C2/m), grid 128×128×200: 35.6 s with 16 CPU threads (AMD EPYC)
